# Phonons of S6 in DFT: AgB3PbF12

Calculated with VASP (r²SCAN+rVV10) and phonopy.

## The displacements

| Run | Atom | Displacement (Å) | Energy above the undisplaced cell (meV) | Restoring force over displacement (eV/Å²) | Electronic steps |
| --- | --- | --- | --- | --- | --- |
| 1 | B 1 | 0.0098 −0.0174 0.0011 | 6.93 | 33.831 | 13 |
| 2 | B 1 | 0.0106 0.0169 −0.0012 | 7.05 | 35.246 | 13 |
| 3 | B 1 | 0.0008 0.0067 0.0188 | 7.31 | 37.549 | 13 |
| 4 | B 5 | 0.0098 −0.0174 0.0011 | 7.14 | 34.851 | 13 |
| 5 | B 5 | 0.0106 0.0169 −0.0012 | 6.91 | 35.454 | 13 |
| 6 | B 5 | 0.0008 0.0067 0.0188 | 6.50 | 34.167 | 13 |
| 7 | B 9 | 0.0098 −0.0174 0.0011 | 8.24 | 39.108 | 13 |
| 8 | B 9 | 0.0106 0.0169 −0.0012 | 7.30 | 37.846 | 13 |
| 9 | B 9 | 0.0008 0.0067 0.0188 | 6.85 | 34.935 | 13 |
| 10 | F 13 | 0.0098 −0.0174 0.0011 | 2.37 | 12.652 | 13 |
| 11 | F 13 | 0.0106 0.0169 −0.0012 | 1.77 | 8.368 | 13 |
| 12 | F 13 | 0.0008 0.0067 0.0188 | 3.19 | 16.475 | 13 |
| 13 | F 15 | 0.0098 −0.0174 0.0011 | 1.53 | 7.406 | 13 |
| 14 | F 15 | 0.0106 0.0169 −0.0012 | 3.48 | 17.565 | 13 |
| 15 | F 15 | 0.0008 0.0067 0.0188 | 2.30 | 10.764 | 13 |
| 16 | F 17 | 0.0098 −0.0174 0.0011 | 2.45 | 12.487 | 13 |
| 17 | F 17 | 0.0106 0.0169 −0.0012 | 1.53 | 7.585 | 13 |
| 18 | F 17 | 0.0008 0.0067 0.0188 | 3.49 | 16.226 | 13 |
| 19 | F 21 | 0.0098 −0.0174 0.0011 | 1.36 | 6.965 | 13 |
| 20 | F 21 | 0.0106 0.0169 −0.0012 | 1.93 | 9.540 | 13 |
| 21 | F 21 | 0.0008 0.0067 0.0188 | 3.19 | 15.645 | 13 |
| 22 | F 23 | 0.0098 −0.0174 0.0011 | 2.05 | 9.569 | 13 |
| 23 | F 23 | 0.0106 0.0169 −0.0012 | 2.52 | 10.780 | 13 |
| 24 | F 23 | 0.0008 0.0067 0.0188 | 2.30 | 10.466 | 13 |
| 25 | F 29 | 0.0098 −0.0174 0.0011 | 1.52 | 7.701 | 13 |
| 26 | F 29 | 0.0106 0.0169 −0.0012 | 3.12 | 14.342 | 13 |
| 27 | F 29 | 0.0008 0.0067 0.0188 | 1.86 | 8.726 | 13 |
| 28 | F 31 | 0.0098 −0.0174 0.0011 | 2.33 | 12.718 | 13 |
| 29 | F 31 | 0.0106 0.0169 −0.0012 | 1.37 | 7.211 | 13 |
| 30 | F 31 | 0.0008 0.0067 0.0188 | 2.34 | 13.854 | 13 |
| 31 | F 35 | 0.0098 −0.0174 0.0011 | 2.61 | 12.195 | 13 |
| 32 | F 35 | 0.0106 0.0169 −0.0012 | 2.01 | 9.980 | 13 |
| 33 | F 35 | 0.0008 0.0067 0.0188 | 5.46 | 28.730 | 13 |
| 34 | F 39 | 0.0098 −0.0174 0.0011 | 4.38 | 23.050 | 13 |
| 35 | F 39 | 0.0106 0.0169 −0.0012 | 5.50 | 26.652 | 13 |
| 36 | F 39 | 0.0008 0.0067 0.0188 | 1.03 | 5.244 | 13 |
| 37 | F 41 | 0.0098 −0.0174 0.0011 | 4.56 | 23.833 | 13 |
| 38 | F 41 | 0.0106 0.0169 −0.0012 | 4.34 | 20.611 | 13 |
| 39 | F 41 | 0.0008 0.0067 0.0188 | 2.23 | 11.059 | 13 |
| 40 | F 45 | 0.0098 −0.0174 0.0011 | 4.56 | 21.624 | 13 |
| 41 | F 45 | 0.0106 0.0169 −0.0012 | 2.74 | 14.277 | 13 |
| 42 | F 45 | 0.0008 0.0067 0.0188 | 1.33 | 5.983 | 13 |
| 43 | F 47 | 0.0098 −0.0174 0.0011 | 2.79 | 15.562 | 13 |
| 44 | F 47 | 0.0106 0.0169 −0.0012 | 3.92 | 18.917 | 13 |
| 45 | F 47 | 0.0008 0.0067 0.0188 | 5.53 | 26.129 | 13 |
| 46 | Ag 61 | 0.0098 −0.0174 0.0011 | 0.54 | 2.134 | 13 |
| 47 | Ag 61 | 0.0106 0.0169 −0.0012 | 0.33 | 2.701 | 13 |
| 48 | Ag 61 | 0.0008 0.0067 0.0188 | 0.67 | 3.762 | 13 |
| 49 | Pb 65 | 0.0098 −0.0174 0.0011 | 1.03 | 5.133 | 13 |
| 50 | Pb 65 | 0.0106 0.0169 −0.0012 | 0.94 | 4.724 | 13 |
| 51 | Pb 65 | 0.0008 0.0067 0.0188 | 1.02 | 5.577 | 13 |
| 52 | B 1 | −0.0098 0.0174 −0.0011 | 6.81 | 34.882 | 13 |
| 53 | B 1 | −0.0106 −0.0169 0.0012 | 7.08 | 35.382 | 13 |
| 54 | B 1 | −0.0008 −0.0067 −0.0188 | 7.93 | 38.655 | 13 |
| 55 | B 5 | −0.0098 0.0174 −0.0011 | 7.06 | 36.172 | 13 |
| 56 | B 5 | −0.0106 −0.0169 0.0012 | 7.11 | 34.694 | 13 |
| 57 | B 5 | −0.0008 −0.0067 −0.0188 | 7.15 | 34.095 | 13 |
| 58 | B 9 | −0.0098 0.0174 −0.0011 | 7.18 | 38.040 | 13 |
| 59 | B 9 | −0.0106 −0.0169 0.0012 | 8.11 | 39.268 | 13 |
| 60 | B 9 | −0.0008 −0.0067 −0.0188 | 6.65 | 32.603 | 13 |
| 61 | F 13 | −0.0098 0.0174 −0.0011 | 2.60 | 12.191 | 13 |
| 62 | F 13 | −0.0106 −0.0169 0.0012 | 1.60 | 8.432 | 13 |
| 63 | F 13 | −0.0008 −0.0067 −0.0188 | 3.26 | 15.704 | 13 |
| 64 | F 15 | −0.0098 0.0174 −0.0011 | 1.44 | 7.264 | 13 |
| 65 | F 15 | −0.0106 −0.0169 0.0012 | 3.74 | 18.468 | 13 |
| 66 | F 15 | −0.0008 −0.0067 −0.0188 | 2.13 | 11.110 | 13 |
| 67 | F 17 | −0.0098 0.0174 −0.0011 | 2.54 | 12.683 | 13 |
| 68 | F 17 | −0.0106 −0.0169 0.0012 | 1.49 | 7.527 | 13 |
| 69 | F 17 | −0.0008 −0.0067 −0.0188 | 2.98 | 15.605 | 13 |
| 70 | F 21 | −0.0098 0.0174 −0.0011 | 1.41 | 6.986 | 13 |
| 71 | F 21 | −0.0106 −0.0169 0.0012 | 1.89 | 9.716 | 13 |
| 72 | F 21 | −0.0008 −0.0067 −0.0188 | 2.89 | 14.751 | 13 |
| 73 | F 23 | −0.0098 0.0174 −0.0011 | 1.83 | 9.472 | 13 |
| 74 | F 23 | −0.0106 −0.0169 0.0012 | 1.78 | 10.454 | 13 |
| 75 | F 23 | −0.0008 −0.0067 −0.0188 | 1.88 | 10.364 | 13 |
| 76 | F 29 | −0.0098 0.0174 −0.0011 | 1.53 | 7.614 | 13 |
| 77 | F 29 | −0.0106 −0.0169 0.0012 | 2.75 | 14.984 | 13 |
| 78 | F 29 | −0.0008 −0.0067 −0.0188 | 1.61 | 8.507 | 13 |
| 79 | F 31 | −0.0098 0.0174 −0.0011 | 2.67 | 12.225 | 13 |
| 80 | F 31 | −0.0106 −0.0169 0.0012 | 1.53 | 7.306 | 13 |
| 81 | F 31 | −0.0008 −0.0067 −0.0188 | 3.11 | 13.380 | 13 |
| 82 | F 35 | −0.0098 0.0174 −0.0011 | 2.31 | 12.443 | 13 |
| 83 | F 35 | −0.0106 −0.0169 0.0012 | 1.97 | 9.946 | 13 |
| 84 | F 35 | −0.0008 −0.0067 −0.0188 | 5.46 | 25.957 | 13 |
| 85 | F 39 | −0.0098 0.0174 −0.0011 | 5.25 | 25.149 | 13 |
| 86 | F 39 | −0.0106 −0.0169 0.0012 | 4.67 | 24.221 | 13 |
| 87 | F 39 | −0.0008 −0.0067 −0.0188 | 1.07 | 5.177 | 13 |
| 88 | F 41 | −0.0098 0.0174 −0.0011 | 4.57 | 21.901 | 13 |
| 89 | F 41 | −0.0106 −0.0169 0.0012 | 4.22 | 22.191 | 13 |
| 90 | F 41 | −0.0008 −0.0067 −0.0188 | 2.20 | 11.107 | 13 |
| 91 | F 45 | −0.0098 0.0174 −0.0011 | 3.70 | 19.594 | 13 |
| 92 | F 45 | −0.0106 −0.0169 0.0012 | 3.16 | 15.113 | 13 |
| 93 | F 45 | −0.0008 −0.0067 −0.0188 | 1.07 | 5.964 | 13 |
| 94 | F 47 | −0.0098 0.0174 −0.0011 | 3.64 | 16.173 | 13 |
| 95 | F 47 | −0.0106 −0.0169 0.0012 | 3.53 | 17.908 | 13 |
| 96 | F 47 | −0.0008 −0.0067 −0.0188 | 4.54 | 24.068 | 13 |
| 97 | Ag 61 | −0.0098 0.0174 −0.0011 | 0.33 | 2.333 | 13 |
| 98 | Ag 61 | −0.0106 −0.0169 0.0012 | 0.78 | 2.891 | 13 |
| 99 | Ag 61 | −0.0008 −0.0067 −0.0188 | 0.76 | 3.453 | 13 |
| 100 | Pb 65 | −0.0098 0.0174 −0.0011 | 1.02 | 5.144 | 13 |
| 101 | Pb 65 | −0.0106 −0.0169 0.0012 | 0.95 | 4.719 | 13 |
| 102 | Pb 65 | −0.0008 −0.0067 −0.0188 | 1.24 | 5.769 | 13 |

## The run that the report quotes

```
DAV:   7    -0.711770248684E+03   -0.87933E-04   -0.43364E-04  1016   0.986E-02    0.258E-02
DAV:   8    -0.711770300107E+03   -0.51424E-04   -0.11292E-04  1000   0.604E-02    0.129E-02
DAV:   9    -0.711770354134E+03   -0.54027E-04   -0.52706E-05   952   0.321E-02    0.760E-03
DAV:  10    -0.711770373486E+03   -0.19352E-04   -0.15661E-05   720   0.244E-02    0.311E-03
DAV:  11    -0.711770389489E+03   -0.16003E-04   -0.15997E-06   448   0.894E-03    0.958E-04
DAV:  12    -0.711770395960E+03   -0.64712E-05   -0.97104E-07   464   0.589E-03    0.442E-04
DAV:  13    -0.711770397582E+03   -0.16219E-05   -0.58223E-07   440   0.502E-03
   1 F= -.71177040E+03 E0= -.71177040E+03  d E =-.400003E-89
```

```
  FREE ENERGIE OF THE ION-ELECTRON SYSTEM (eV)
  ---------------------------------------------------
  free  energy   TOTEN  =      -711.77039758 eV

  energy  without entropy=     -711.77039758  energy(sigma->0) =     -711.77039758
 POSITION                                       TOTAL-FORCE (eV/Angst)
 -----------------------------------------------------------------------------------
      6.59657     -2.90929      9.53269        -0.011496      0.022391      0.012037
      6.88605      5.60447      8.96031         0.001372      0.013180      0.024009
      3.92839      6.27669     -0.11927         0.001438     -0.009950     -0.019283
      3.63891     -2.23708      0.45311         0.010899     -0.005929     -0.014881
      6.41936      1.20187      3.44770         0.006839     -0.000646      0.020413
      1.36189      1.20791      3.49001        -0.001823      0.007787      0.012360
      4.10560      2.16552      5.96572        -0.000856     -0.027628     -0.015379
      9.16306      2.15948      5.92341        -0.003830     -0.030034     -0.014069
      4.27641      6.51978      6.24170        -0.309777      0.748728     -0.038409
      3.97717     -1.97656      6.81299         0.004634      0.028533     -0.005705
      6.25830     -3.16981      3.17281         0.009568     -0.018065      0.004461
      6.54778      5.34395      2.60043         0.008458     -0.020329     -0.002007
      3.86102      2.84050      4.76951         0.004318      0.000221      0.010026
      8.91849      2.83446      4.72720         0.002630      0.000022      0.004831
      5.06333     -5.97136      7.05826         0.008193      0.007260     -0.000766
      5.35281      2.54240      6.48589         0.000050      0.014486     -0.004191
      7.45543      0.91392      2.54424        -0.001017      0.000278     -0.009081
      2.39796      0.91996      2.58655         0.000586     -0.002229     -0.007456
      3.06953      2.45348      6.86918         0.001431      0.008638      0.007350
      8.12700      2.44744      6.82687        -0.000977      0.009313      0.006614
      5.25694      9.74053      8.31241         0.000692     -0.001886     -0.002922
      4.96746      1.22676      8.88479        -0.010675     -0.001998      0.002675
      7.80022      1.08066      9.37901        -0.021253     -0.003099     -0.002880
      2.74275      1.08670      9.42132        -0.025535     -0.005758     -0.007478
      2.72474      2.28674      0.03441         0.025704      0.001950      0.006017
      7.78220      2.28069     -0.00790         0.019967      0.004591      0.003663
      5.26802     -6.37313      1.10101         0.003843      0.002699      0.003573
      5.55750      2.14063      0.52863         0.004451      0.003238     -0.000263
      5.20322     -1.72958      6.15257        -0.019193     -0.010930     -0.001671
      5.49270      6.78419      5.58019         0.072288     -0.082718     -0.023286
      7.96123     -1.68211      5.88247         0.130729     -0.098500      0.087182
      2.90377     -1.67607      5.92478         0.008527     -0.004548      0.021175
      2.56372      5.04951      3.53095        -0.013703     -0.003151     -0.022830
      7.62119      5.04346      3.48864        -0.014513      0.002491     -0.018221
      6.38396     -4.05538      2.09572        -0.008677      0.004526      0.010605
      6.67344      4.45838      1.52334        -0.009027      0.006350      0.012075
      4.14100      7.42278      7.31770         0.059333     -0.162835     -0.115321
      3.85152     -1.09099      7.89008         0.006198     -0.007471     -0.010590
      4.19310      5.21637      6.61468         0.031954     -0.386914      0.103836
      3.90362     -3.29740      7.18706        -0.001644     -0.018809      0.005265
      1.33882      2.59984      3.68235        -0.000951     -0.008310      0.002587
      6.39628      2.59379      3.64004        -0.002970     -0.003686      0.002582
      5.32174      5.09697      3.26085         0.011189      0.005597      0.008322
      5.03226     -3.41679      3.83323         0.009451      0.006450      0.003886
      6.35136     -1.72031      8.81148        -0.007057      0.003726     -0.005918
      6.64084      6.79345      8.23910        -0.004712      0.006921     -0.013678
      1.68951      4.51936      8.17856         0.015509     -0.020399     -0.018849
      6.74697      4.51332      8.13625         0.006831     -0.018553     -0.021636
      4.17360      5.08771      0.60194         0.006088     -0.014534      0.016112
      3.88412     -3.42606      1.17432         0.003814     -0.013025      0.012266
      8.83545     -1.15196      1.23486        -0.010906      0.017667      0.015385
      3.77799     -1.14592      1.27717        -0.012663      0.017112      0.014799
      6.33186     -1.84898      2.79874        -0.003363      0.013745     -0.005148
      6.62134      6.66479      2.22636        -0.001031      0.013683     -0.003457
      6.66393      0.52689      4.64391        -0.006949      0.010608     -0.013582
      1.60647      0.53294      4.68622        -0.002918      0.004587     -0.006827
      9.18614      0.76756      5.73107         0.005437      0.022229     -0.003074
      4.12868      0.77360      5.77338        -0.000052      0.015374     -0.002099
      5.46163      9.33876      2.35515        -0.000950     -0.001432      0.001681
      5.17215      0.82499      2.92753        -0.005135     -0.001753      0.000609
      6.47507     -4.07000      6.29924        -0.009599      0.014649     -0.009993
      6.76455      4.44377      5.72686         0.028469     -0.004069     -0.007845
      4.04989      7.43739      3.11418        -0.014581     -0.009737      0.016876
      3.76041     -1.07637      3.68656        -0.002770     -0.009463      0.001355
      3.86631      3.06980      2.06869        -0.003028      0.003871      0.000696
      8.92377      3.06376      2.02638         0.002159     -0.001152      0.005703
      6.65865      0.29759      7.34473         0.043292     -0.038835     -0.014936
      1.60119      0.30363      7.38704        -0.012712      0.005475      0.002706
 -----------------------------------------------------------------------------------
    total drift:                                0.000015     -0.000044      0.000596
```

## Frequencies at the wave vectors that the supercell holds, in THz

(0.500, 0.500, 0.000): 0.80 0.99 1.23 1.33 1.37 1.49 1.52 1.68 1.74 1.76 1.86 1.95 1.98 1.99 2.21 2.22 2.35 2.52 2.62 2.75 2.87 2.91 2.99 3.00 3.11 3.13 3.39 3.42 3.53 3.55 3.61 3.81 3.84 3.86 3.91 4.07 4.13 4.14 4.27 4.35 4.52 4.69 4.79 4.81 5.04 5.15 5.44 5.56 10.03 10.16 10.26 10.31 10.42 10.42 10.60 10.62 11.33 11.39 11.56 11.57 14.93 14.99 15.00 15.08 15.18 15.19 15.52 15.56 15.60 15.68 15.74 15.82 15.84 15.91 16.02 16.07 16.08 16.18 22.78 22.81 23.10 23.11 23.27 23.27 28.58 28.66 29.05 29.53 30.03 30.03 30.14 30.63 30.94 31.00 31.41 31.64 32.08 32.34 33.64 33.73 33.81 33.84

Further known sources of error: the phonons' missing dipole–dipole term.
